# Adsorption in HSE06 for F2-1: TaVAu2O6

Its self-consistent runs, the preliminary ones and those for corrections included. Energies and band edges depend on the cutoff and k-points, and different programs and functionals share no zero. A gap that is reported also takes in k-points off these meshes
| Program | Functional | Cutoff (eV) | Cell | Å³/atom | k-points | Energy (eV) | Band edges on its mesh (eV) | Pressure (GPa) | Largest force (eV/Å) |
| --- | --- | --- | --- | --- | --- | --- | --- | --- | --- |
| Our DFT code | r2scan+rvv10 | 500 | Au4Ta2V2O12 | 13.321 | 14 | −85184.44642 | 10.5049 11.6495 | −0.470 | 0.1400 |
| Our DFT code | r2scan+rvv10 | 500 | Au4Ta2V2O12 | 13.297 | 14 | −85184.44879 | 10.5536 11.7103 | −0.010 | 0.0064 |
| Our DFT code | r2scan+rvv10 | 500 | Au4Ta2V2O12 | 13.297 | 44 | −85184.44999 | 10.7393 11.6278 | −0.012 | 0.0070 |
| Our DFT code | r2scan+rvv10 | 500 | O24Ta4V4Au8 | 36.232 | 6 | −170357.62477 | −0.8235 −0.7518 | −0.653 | 1.2653 |
| Our DFT code | r2scan+rvv10 | 500 | O24Ta4V4Au8 | 36.232 | 12 | −170357.62918 | −0.8279 −0.8211 | −0.646 | 1.2611 |
| Our DFT code | r2scan+rvv10 | 500 | O24Ta4V4Au8H1 | 35.348 | 6 | −170375.14841 |  | −0.762 | 1.1967 |
| Our DFT code | r2scan+rvv10 | 500 | O24Ta4V4Au8H1 | 35.348 | 8 | −170375.17507 |  | −0.743 | 1.2264 |
| Our DFT code | r2scan+rvv10 | 500 | O24Ta4V4Au8H1 | 35.348 | 18 | −170375.17903 |  | −0.743 | 1.2201 |
| Our DFT code | r2scan+rvv10 | 500 | O24Ta4V4Au8 | 36.232 | 15 | −170357.62231 |  | −0.644 | 1.2617 |
| Our DFT code | r2scan+rvv10 | 500 | H2 | 975.000 | 1 | −31.80139 | −10.7587 0.1264 | 0.000 | 0.0089 |
| Our DFT code | hse06+d4 | 420 | O24Ta4V4Au8 | 36.232 | 6 | −170214.39833 |  |  | 1.2597 |
| Our DFT code | hse06+d4 | 420 | O24Ta4V4Au8H1 | 35.348 | 6 | −170232.03238 |  |  | 1.2359 |
| Our DFT code | r2scan+rvv10 | 500 | O24Ta4V4Au8H1 | 35.348 | 6 | −170375.18345 |  |  | 1.2338 |
| Our DFT code | r2scan+rvv10 | 500 | O24Ta4V4Au8H1 | 35.348 | 18 | −170375.17903 |  |  | 1.2201 |
| Our DFT code | r2scan+rvv10 | 500 | O24Ta4V4Au8 | 36.232 | 6 | −170357.63101 |  |  | 1.2703 |
| Our DFT code | r2scan+rvv10 | 500 | O24Ta4V4Au8 | 36.232 | 15 | −170357.62231 |  |  | 1.2617 |
| Our DFT code | hse06+d4 | 420 | H2 | 975.000 | 1 | −31.79663 | −11.5705 −0.0797 |  | 0.1289 |

Further known sources of error: the slab's atoms that were held still.
